# Ordering by a cluster expansion and Monte Carlo: MnVFeCl8

DFT here is VASP in r²SCAN+rVV10.

## The cells

The lattice of MnVFeCl8 (F1), in its primitive cell (Å, degrees and fractional coordinates), with the shared sites' fillings V 0.333, Mn 0.333, Fe 0.333
Pmna; a 7.139, b 7.085, c 9.902, α 90.0, β 90.0, γ 90.0
V/Mn/Fe 0.500 0.500 0.500
V/Mn/Fe 0.000 0.500 0.000
V/Mn/Fe 0.250 0.229 0.750
V/Mn/Fe 0.750 0.771 0.250
V/Mn/Fe 0.250 0.771 0.250
V/Mn/Fe 0.750 0.229 0.750
Cl 0.263 0.263 0.510
Cl 0.737 0.737 0.490
Cl 0.263 0.737 0.490
Cl 0.737 0.263 0.510
Cl 0.000 0.008 0.740
Cl 0.500 0.513 0.253
Cl 0.000 0.992 0.260
Cl 0.500 0.487 0.747
Cl 0.500 0.008 0.760
Cl 0.763 0.263 0.990
Cl 0.500 0.992 0.240
Cl 0.763 0.737 0.010
Cl 0.237 0.737 0.010
Cl 0.000 0.487 0.753
Cl 0.000 0.513 0.247
Cl 0.237 0.263 0.990

The last line of VASP's OSZICAR on the fine mesh, in eV for the primitive cell
F1-1, 22 atoms: 1 F= -.21827333E+03 E0= -.21827333E+03  d E =-.482693E-14  mag=    23.9993
O2, 22 atoms: 1 F= -.21821671E+03 E0= -.21820585E+03  d E =-.217130E-01  mag=    23.8198
F1-5, 44 atoms: 1 F= -.43641107E+03 E0= -.43638133E+03  d E =-.594959E-01  mag=    47.1592
O4, 22 atoms: 1 F= -.21811572E+03 E0= -.21809377E+03  d E =-.438833E-01  mag=    22.7148
O5, 22 atoms: 1 F= -.21810093E+03 E0= -.21808313E+03  d E =-.356028E-01  mag=    22.4999
O6, 22 atoms: 1 F= -.21808997E+03 E0= -.21806913E+03  d E =-.416613E-01  mag=    23.4266
O7, 22 atoms: 1 F= -.21805268E+03 E0= -.21804425E+03  d E =-.168559E-01  mag=    22.9230
O8, 22 atoms: 1 F= -.21801380E+03 E0= -.21801204E+03  d E =-.351685E-02  mag=    23.9816
F1-SQS, 44 atoms: 1 F= -.43599546E+03 E0= -.43596041E+03  d E =-.700917E-01  mag=    46.2854
O10, 22 atoms: 1 F= -.21798293E+03 E0= -.21796119E+03  d E =-.434862E-01  mag=    23.1690
O11, 22 atoms: 1 F= -.21789663E+03 E0= -.21786931E+03  d E =-.546426E-01  mag=    22.9196

Orderings in DFT, in meV per atom from the lowest. Those without an earlier name are named O with their rank
| Ordering | Atoms | Space group | Volume (Å³/atom) | Gap in r²SCAN+rVV10 (eV) | DFT | Predicted with it left out |
| --- | --- | --- | --- | --- | --- | --- |
| F1-1 | 22 | P222_1 | 22.87 | 0.317 | 0.00 | 2.84 |
| O2 | 22 | P-1 | 22.90 | 0.000 | 3.07 | 0.87 |
| F1-5 | 44 | P1 | 22.78 | 0.000 | 3.76 | 3.22 |
| O4 | 22 | P1 | 22.56 | 0.000 | 8.16 | 9.42 |
| O5 | 22 | P1 | 22.56 | 0.000 | 8.65 | 12.01 |
| O6 | 22 | P1 | 22.76 | 0.000 | 9.28 | 9.27 |
| O7 | 22 | Pma2 | 22.57 | 0.000 | 10.41 | 10.73 |
| O8 | 22 | P222_1 | 22.71 | 0.267 | 11.88 | 11.29 |
| F1-SQS | 44 | P1 | 22.70 | 0.055 | 13.32 | 12.73 |
| O10 | 22 | P1 | 22.70 | 0.000 | 14.19 | 13.21 |
| O11 | 22 | P222_1 | 22.84 | 0.000 | 18.36 | 19.46 |

## The lowest new orderings as DFT relaxed them

O2: a 7.088, b 7.169, c 9.917, α 90.8, β 89.9, γ 90.0
V 0.503 0.498 0.500
V 0.503 0.998 1.000
Mn 0.767 0.749 0.250
Mn 0.240 0.250 0.750
Fe 0.229 0.750 0.750
Fe 0.778 0.248 0.249
Cl 0.735 0.729 0.496
Cl 0.272 0.267 0.503
Cl 0.266 0.733 0.511
Cl 0.741 0.263 0.489
Cl 0.995 0.012 0.264
Cl 0.495 0.509 0.745
Cl 0.013 0.986 0.736
Cl 0.512 0.488 0.255
Cl 0.994 0.484 0.235
Cl 0.742 0.232 0.010
Cl 0.013 0.514 0.765
Cl 0.272 0.230 0.996
Cl 0.265 0.764 0.989
Cl 0.512 0.009 0.245
Cl 0.496 0.987 0.755
Cl 0.735 0.766 0.003
Energy 3.07 meV per atom.

O4: a 7.082, b 7.032, c 9.965, α 90.0, β 90.0, γ 89.7
V 0.509 0.498 0.503
V 0.509 0.998 0.996
Mn 0.775 0.750 0.248
Fe 0.237 0.248 0.750
Fe 0.237 0.751 0.749
Mn 0.775 0.250 0.251
Cl 0.733 0.735 0.500
Cl 0.266 0.264 0.514
Cl 0.265 0.734 0.513
Cl 0.734 0.259 0.501
Cl 0.001 0.002 0.259
Cl 0.493 0.498 0.747
Cl 0.013 0.000 0.736
Cl 0.510 0.494 0.261
Cl 0.001 0.502 0.240
Cl 0.733 0.235 1.000
Cl 0.016 0.500 0.763
Cl 0.265 0.234 0.986
Cl 0.265 0.764 0.986
Cl 0.510 0.994 0.238
Cl 0.493 0.998 0.752
Cl 0.734 0.758 0.998
Energy 8.16 meV per atom.

O5: a 7.028, b 7.054, c 10.011, α 90.0, β 90.8, γ 90.6
Mn 0.504 0.496 0.497
V 0.502 1.000 0.002
Fe 0.770 0.741 0.250
Mn 0.229 0.248 0.749
V 0.243 0.746 0.747
Fe 0.770 0.256 0.252
Cl 0.742 0.736 0.484
Cl 0.265 0.264 0.507
Cl 0.269 0.746 0.517
Cl 0.746 0.258 0.485
Cl 0.987 0.999 0.261
Cl 0.492 0.507 0.753
Cl 0.011 0.982 0.740
Cl 0.513 0.497 0.244
Cl 0.999 0.502 0.236
Cl 0.742 0.235 0.012
Cl 0.010 0.515 0.763
Cl 0.268 0.230 0.994
Cl 0.267 0.759 0.987
Cl 0.511 0.997 0.243
Cl 0.499 0.990 0.758
Cl 0.739 0.763 0.013
Energy 8.65 meV per atom.

O6: a 7.090, b 7.177, c 9.841, α 89.6, β 89.9, γ 89.5
Fe 0.501 0.494 0.502
V 0.503 0.000 1.000
V 0.765 0.747 0.253
Fe 0.230 0.249 0.746
Mn 0.240 0.750 0.748
Mn 0.778 0.248 0.251
Cl 0.738 0.741 0.489
Cl 0.266 0.256 0.508
Cl 0.268 0.727 0.502
Cl 0.742 0.268 0.496
Cl 0.992 0.983 0.261
Cl 0.497 0.488 0.747
Cl 0.013 0.013 0.738
Cl 0.516 0.505 0.253
Cl 0.991 0.516 0.234
Cl 0.736 0.228 0.005
Cl 0.014 0.486 0.765
Cl 0.268 0.235 0.990
Cl 0.272 0.771 0.996
Cl 0.513 0.989 0.247
Cl 0.496 0.009 0.754
Cl 0.737 0.763 0.010
Energy 9.28 meV per atom.

O7: a 7.010, b 7.002, c 10.117, α 90.0, β 90.1, γ 90.0
Mn 0.505 0.499 0.495
Mn 0.505 0.999 0.004
Fe 0.770 0.749 0.250
V 0.238 0.248 0.749
V 0.238 0.748 0.750
Fe 0.770 0.248 0.250
Cl 0.748 0.743 0.482
Cl 0.260 0.254 0.520
Cl 0.260 0.743 0.520
Cl 0.748 0.253 0.482
Cl 0.998 0.999 0.257
Cl 0.487 0.498 0.752
Cl 0.012 0.999 0.744
Cl 0.513 0.498 0.247
Cl 0.997 0.498 0.242
Cl 0.747 0.243 0.017
Cl 0.012 0.499 0.755
Cl 0.260 0.243 0.979
Cl 0.260 0.754 0.979
Cl 0.513 0.998 0.252
Cl 0.487 0.998 0.747
Cl 0.747 0.754 0.017
Energy 10.41 meV per atom.

O8: a 7.121, b 7.225, c 9.712, α 90.0, β 90.0, γ 90.0
Fe 0.503 0.485 0.500
Fe 0.503 0.011 1.000
V 0.768 0.748 0.250
Mn 0.217 0.249 0.750
V 0.239 0.749 0.750
Mn 0.790 0.248 0.250
Cl 0.733 0.736 0.490
Cl 0.265 0.269 0.494
Cl 0.274 0.736 0.509
Cl 0.741 0.268 0.505
Cl 0.995 0.979 0.264
Cl 0.488 0.505 0.748
Cl 0.011 0.980 0.735
Cl 0.519 0.505 0.252
Cl 0.995 0.517 0.235
Cl 0.741 0.228 0.994
Cl 0.012 0.518 0.764
Cl 0.265 0.229 0.005
Cl 0.274 0.761 0.990
Cl 0.519 0.992 0.248
Cl 0.488 0.992 0.752
Cl 0.733 0.761 0.009
Energy 11.88 meV per atom.

O10: a 7.048, b 7.091, c 9.995, α 89.9, β 89.3, γ 90.5
V 0.501 0.498 0.498
Mn 0.500 0.001 0.999
V 0.764 0.750 0.248
Fe 0.230 0.246 0.752
Mn 0.240 0.749 0.752
Fe 0.775 0.247 0.249
Cl 0.743 0.733 0.487
Cl 0.268 0.259 0.510
Cl 0.271 0.729 0.503
Cl 0.740 0.264 0.486
Cl 0.992 0.992 0.263
Cl 0.499 0.491 0.740
Cl 0.007 0.010 0.736
Cl 0.515 0.501 0.254
Cl 0.992 0.503 0.242
Cl 0.745 0.240 0.017
Cl 0.010 0.483 0.756
Cl 0.260 0.248 0.985
Cl 0.265 0.762 0.995
Cl 0.521 0.994 0.256
Cl 0.494 0.013 0.747
Cl 0.744 0.754 0.018
Energy 14.19 meV per atom.

O11: a 7.055, b 7.039, c 10.120, α 90.0, β 90.0, γ 90.0
Mn 0.503 0.505 0.499
Mn 0.504 0.992 1.000
Fe 0.776 0.749 0.250
V 0.245 0.248 0.750
Fe 0.231 0.749 0.750
V 0.762 0.248 0.250
Cl 0.750 0.745 0.481
Cl 0.263 0.254 0.520
Cl 0.257 0.745 0.518
Cl 0.743 0.254 0.480
Cl 0.994 0.004 0.256
Cl 0.490 0.497 0.751
Cl 0.013 0.004 0.744
Cl 0.517 0.497 0.248
Cl 0.994 0.493 0.244
Cl 0.744 0.243 0.020
Cl 0.013 0.493 0.756
Cl 0.264 0.243 0.979
Cl 0.257 0.752 0.981
Cl 0.517 1.000 0.251
Cl 0.490 1.000 0.748
Cl 0.750 0.752 0.018
Energy 18.36 meV per atom.

## Every temperature

Canonical Monte Carlo (mchammer), cooling 16 boxes of 6×6×6 cells with 1296 shared sites, for about 200 kept sweeps at each temperature. Energies are from the lowest ordering in DFT, and ± is the standard error over the boxes. Vibrations are left out. The random limit, as the mean of 60 random fillings of one box, has 14.91 meV per atom (its height over that ordering's fitted energy varies by ± 2.46 over refits), and an entropy of 0.2996 k per atom, from which the rest is integrated. Its error grows on cooling, and can take it below zero
| T (K) | Energy (meV/atom) | Heat capacity (k per shared site) | Entropy (k/atom) | Free energy (meV/atom) |
| --- | --- | --- | --- | --- |
| 40000 | 14.87 ± 0.01 | 0.000 ± 0.000 | 0.2996 | −1017.89 |
| 16000 | 14.73 ± 0.01 | 0.001 ± 0.000 | 0.2995 | −398.28 |
| 9000 | 14.54 ± 0.01 | 0.002 ± 0.000 | 0.2994 | −217.63 |
| 6000 | 14.32 ± 0.01 | 0.005 ± 0.000 | 0.2990 | −140.28 |
| 4000 | 13.97 ± 0.01 | 0.011 ± 0.000 | 0.2982 | −88.80 |
| 3000 | 13.63 ± 0.01 | 0.020 ± 0.001 | 0.2970 | −63.15 |
| 2400 | 13.28 ± 0.01 | 0.031 ± 0.001 | 0.2955 | −47.83 |
| 2000 | 12.94 ± 0.01 | 0.050 ± 0.001 | 0.2937 | −37.67 |
| 1700 | 12.54 ± 0.01 | 0.067 ± 0.002 | 0.2911 | −30.11 |
| 1450 | 12.05 ± 0.01 | 0.091 ± 0.003 | 0.2875 | −23.87 |
| 1200 | 11.37 ± 0.01 | 0.150 ± 0.005 | 0.2815 | −17.74 |
| 1050 | 10.78 ± 0.01 | 0.181 ± 0.006 | 0.2754 | −14.14 |
| 900 | 9.98 ± 0.01 | 0.269 ± 0.011 | 0.2658 | −10.63 |
| 780 | 9.11 ± 0.01 | 0.348 ± 0.014 | 0.2537 | −7.94 |
| 680 | 8.21 ± 0.01 | 0.412 ± 0.021 | 0.2393 | −5.82 |
| 600 | 7.36 ± 0.01 | 0.468 ± 0.015 | 0.2239 | −4.22 |
| 565 | 6.96 ± 0.01 | 0.484 ± 0.011 | 0.2159 | −3.55 |
| 544 | 6.72 ± 0.01 | 0.492 ± 0.017 | 0.2108 | −3.17 |
| 520 | 6.43 ± 0.01 | 0.541 ± 0.021 | 0.2047 | −2.74 |
| 500 | 6.17 ± 0.01 | 0.542 ± 0.013 | 0.1986 | −2.39 |
| 478 | 5.90 ± 0.00 | 0.531 ± 0.012 | 0.1921 | −2.02 |
| 450 | 5.55 ± 0.01 | 0.533 ± 0.013 | 0.1835 | −1.56 |
| 435 | 5.35 ± 0.01 | 0.545 ± 0.008 | 0.1781 | −1.33 |
| 413 | 5.09 ± 0.00 | 0.544 ± 0.014 | 0.1710 | −1.00 |
| 390 | 4.79 ± 0.00 | 0.527 ± 0.016 | 0.1624 | −0.67 |
| 370 | 4.53 ± 0.01 | 0.516 ± 0.013 | 0.1545 | −0.40 |
| 348 | 4.27 ± 0.00 | 0.503 ± 0.023 | 0.1460 | −0.11 |
| 340 | 4.17 ± 0.01 | 0.475 ± 0.020 | 0.1427 | −0.01 |
| 300 | 3.68 ± 0.01 | 0.434 ± 0.023 | 0.1249 | 0.45 |
| 260 | 3.21 ± 0.02 | 0.407 ± 0.035 | 0.1054 | 0.85 |
| 225 | 2.82 ± 0.01 | 0.368 ± 0.032 | 0.0864 | 1.14 |
| 195 | 2.45 ± 0.01 | 0.273 ± 0.026 | 0.0658 | 1.34 |
| 170 | 2.19 ± 0.01 | 0.273 ± 0.035 | 0.0491 | 1.47 |
| 145 | 2.00 ± 0.01 | 0.187 ± 0.033 | 0.0355 | 1.56 |
| 125 | 1.87 ± 0.01 | 0.087 ± 0.024 | 0.0244 | 1.61 |
| 105 | 1.80 ± 0.00 | 0.053 ± 0.018 | 0.0171 | 1.65 |
| 90 | 1.78 ± 0.00 | 0.018 ± 0.005 | 0.0145 | 1.67 |
| 75 | 1.76 ± 0.00 | 0.011 ± 0.004 | 0.0118 | 1.69 |
| 62 | 1.75 ± 0.00 | 0.014 ± 0.007 | 0.0096 | 1.70 |
| 50 | 1.74 ± 0.00 | 0.012 ± 0.005 | 0.0075 | 1.71 |
| 40 | 1.73 ± 0.00 | 0.002 ± 0.002 | 0.0062 | 1.71 |

Order of V/Mn/Fe in those boxes. α is the Warren–Cowley parameter of a shell, with its number of neighbours: negative where unlike neighbours are commoner than by chance. The strongest wave's share of the occupations' variance, and the correlation beyond a quarter of the box along each axis (a root mean square), are near 0 without long-range order. Both leave out the order that comes from each element's preference for kinds of site, which the next table has, so they are also 0 in a crystal that is fully ordered in that way
| T (K) | α at 3.57 Å (1.33) | α at 3.60 Å (2.67) | α at 5.92 Å (1.33) | α at 6.00 Å (2.67) | α at 6.10 Å (1.33) | Strongest wave | Far along a | Far along b | Far along c |
| --- | --- | --- | --- | --- | --- | --- | --- | --- | --- |
| 40000 | −0.003 | −0.003 | 0.000 | 0.001 | −0.004 | 0.017 | 0.02 | 0.02 | 0.02 |
| 16000 | −0.004 | −0.007 | −0.001 | 0.000 | 0.001 | 0.017 | 0.02 | 0.02 | 0.02 |
| 9000 | −0.009 | −0.013 | 0.000 | −0.001 | 0.002 | 0.017 | 0.02 | 0.02 | 0.02 |
| 6000 | −0.010 | −0.020 | 0.001 | −0.002 | 0.002 | 0.017 | 0.02 | 0.02 | 0.02 |
| 4000 | −0.011 | −0.030 | 0.000 | −0.002 | 0.003 | 0.018 | 0.02 | 0.02 | 0.02 |
| 3000 | −0.017 | −0.040 | −0.001 | −0.004 | 0.007 | 0.017 | 0.02 | 0.02 | 0.02 |
| 2400 | −0.022 | −0.050 | 0.001 | −0.005 | 0.014 | 0.018 | 0.02 | 0.02 | 0.02 |
| 2000 | −0.022 | −0.060 | 0.000 | −0.009 | 0.020 | 0.018 | 0.02 | 0.02 | 0.02 |
| 1700 | −0.028 | −0.072 | 0.005 | −0.013 | 0.028 | 0.017 | 0.02 | 0.02 | 0.02 |
| 1450 | −0.028 | −0.088 | 0.012 | −0.021 | 0.046 | 0.018 | 0.02 | 0.02 | 0.02 |
| 1200 | −0.029 | −0.111 | 0.016 | −0.035 | 0.080 | 0.018 | 0.02 | 0.02 | 0.02 |
| 1050 | −0.033 | −0.131 | 0.022 | −0.046 | 0.106 | 0.018 | 0.02 | 0.02 | 0.02 |
| 900 | −0.039 | −0.159 | 0.039 | −0.072 | 0.157 | 0.017 | 0.02 | 0.02 | 0.02 |
| 780 | −0.045 | −0.193 | 0.052 | −0.103 | 0.226 | 0.017 | 0.02 | 0.02 | 0.02 |
| 680 | −0.053 | −0.228 | 0.071 | −0.143 | 0.303 | 0.017 | 0.02 | 0.02 | 0.02 |
| 600 | −0.060 | −0.264 | 0.091 | −0.186 | 0.389 | 0.017 | 0.02 | 0.02 | 0.02 |
| 565 | −0.068 | −0.281 | 0.104 | −0.207 | 0.432 | 0.017 | 0.02 | 0.02 | 0.02 |
| 544 | −0.071 | −0.293 | 0.110 | −0.222 | 0.462 | 0.017 | 0.02 | 0.02 | 0.02 |
| 520 | −0.077 | −0.305 | 0.119 | −0.238 | 0.494 | 0.017 | 0.02 | 0.02 | 0.02 |
| 500 | −0.084 | −0.318 | 0.127 | −0.255 | 0.526 | 0.018 | 0.02 | 0.02 | 0.02 |
| 478 | −0.091 | −0.331 | 0.135 | −0.272 | 0.559 | 0.018 | 0.02 | 0.02 | 0.02 |
| 450 | −0.102 | −0.348 | 0.146 | −0.295 | 0.603 | 0.018 | 0.02 | 0.02 | 0.02 |
| 435 | −0.109 | −0.358 | 0.154 | −0.309 | 0.630 | 0.019 | 0.03 | 0.02 | 0.02 |
| 413 | −0.119 | −0.371 | 0.163 | −0.327 | 0.665 | 0.019 | 0.03 | 0.02 | 0.02 |
| 390 | −0.132 | −0.385 | 0.173 | −0.347 | 0.703 | 0.020 | 0.03 | 0.02 | 0.02 |
| 370 | −0.146 | −0.398 | 0.182 | −0.365 | 0.738 | 0.020 | 0.04 | 0.02 | 0.02 |
| 348 | −0.162 | −0.412 | 0.192 | −0.383 | 0.773 | 0.021 | 0.04 | 0.02 | 0.02 |
| 340 | −0.169 | −0.417 | 0.193 | −0.390 | 0.786 | 0.022 | 0.04 | 0.02 | 0.02 |
| 300 | −0.206 | −0.441 | 0.210 | −0.423 | 0.851 | 0.025 | 0.06 | 0.03 | 0.03 |
| 260 | −0.253 | −0.462 | 0.226 | −0.452 | 0.906 | 0.029 | 0.10 | 0.03 | 0.03 |
| 225 | −0.306 | −0.477 | 0.236 | −0.471 | 0.943 | 0.038 | 0.16 | 0.03 | 0.04 |
| 195 | −0.361 | −0.489 | 0.236 | −0.486 | 0.973 | 0.049 | 0.24 | 0.04 | 0.04 |
| 170 | −0.408 | −0.494 | 0.239 | −0.493 | 0.986 | 0.053 | 0.32 | 0.04 | 0.04 |
| 145 | −0.445 | −0.496 | 0.245 | −0.495 | 0.991 | 0.058 | 0.39 | 0.05 | 0.06 |
| 125 | −0.471 | −0.498 | 0.266 | −0.498 | 0.995 | 0.062 | 0.44 | 0.06 | 0.06 |
| 105 | −0.484 | −0.499 | 0.274 | −0.499 | 0.999 | 0.070 | 0.46 | 0.06 | 0.06 |
| 90 | −0.489 | −0.499 | 0.269 | −0.499 | 0.999 | 0.072 | 0.47 | 0.06 | 0.06 |
| 75 | −0.493 | −0.500 | 0.273 | −0.500 | 0.999 | 0.072 | 0.48 | 0.06 | 0.06 |
| 62 | −0.495 | −0.500 | 0.276 | −0.500 | 1.000 | 0.072 | 0.49 | 0.06 | 0.06 |
| 50 | −0.498 | −0.500 | 0.277 | −0.500 | 1.000 | 0.072 | 0.49 | 0.07 | 0.06 |
| 40 | −0.499 | −0.500 | 0.276 | −0.500 | 1.000 | 0.072 | 0.50 | 0.07 | 0.06 |

The three sizes side by side, as 4×4×2 / 6×6×4 / 6×6×6 cells, with about 2667 / 380 / 200 kept sweeps at each temperature. A larger box whose energy stays above a smaller one's may have fallen out of equilibrium, and its entropy is then too high
| T (K) | Energy (meV/atom) | Heat capacity (k per shared site) | Strongest wave of V/Mn/Fe |
| --- | --- | --- | --- |
| 40000 | 14.83 / 14.86 / 14.87 | 0.00 / 0.00 / 0.00 | 0.10 / 0.02 / 0.02 |
| 16000 | 14.68 / 14.71 / 14.73 | 0.00 / 0.00 / 0.00 | 0.10 / 0.03 / 0.02 |
| 9000 | 14.50 / 14.51 / 14.54 | 0.00 / 0.00 / 0.00 | 0.10 / 0.03 / 0.02 |
| 6000 | 14.28 / 14.32 / 14.32 | 0.00 / 0.00 / 0.00 | 0.10 / 0.03 / 0.02 |
| 4000 | 13.96 / 13.97 / 13.97 | 0.01 / 0.01 / 0.01 | 0.10 / 0.03 / 0.02 |
| 3000 | 13.62 / 13.66 / 13.63 | 0.02 / 0.02 / 0.02 | 0.10 / 0.03 / 0.02 |
| 2400 | 13.27 / 13.30 / 13.28 | 0.03 / 0.03 / 0.03 | 0.10 / 0.03 / 0.02 |
| 2000 | 12.89 / 12.91 / 12.94 | 0.05 / 0.05 / 0.05 | 0.10 / 0.03 / 0.02 |
| 1700 | 12.49 / 12.51 / 12.54 | 0.07 / 0.07 / 0.07 | 0.10 / 0.03 / 0.02 |
| 1450 | 12.03 / 12.06 / 12.05 | 0.10 / 0.10 / 0.09 | 0.10 / 0.03 / 0.02 |
| 1200 | 11.33 / 11.37 / 11.37 | 0.14 / 0.15 / 0.15 | 0.09 / 0.03 / 0.02 |
| 1050 | 10.72 / 10.77 / 10.78 | 0.20 / 0.19 / 0.18 | 0.09 / 0.03 / 0.02 |
| 900 | 9.93 / 9.97 / 9.98 | 0.27 / 0.27 / 0.27 | 0.09 / 0.02 / 0.02 |
| 780 | 9.05 / 9.12 / 9.11 | 0.35 / 0.33 / 0.35 | 0.09 / 0.02 / 0.02 |
| 680 | 8.13 / 8.21 / 8.21 | 0.42 / 0.45 / 0.41 | 0.09 / 0.02 / 0.02 |
| 600 | 7.31 / 7.38 / 7.36 | 0.48 / 0.46 / 0.47 | 0.09 / 0.02 / 0.02 |
| 565 | 6.89 / 6.96 / 6.96 | 0.50 / 0.48 / 0.48 | 0.09 / 0.02 / 0.02 |
| 544 | 6.64 / 6.71 / 6.72 | 0.51 / 0.50 / 0.49 | 0.08 / 0.02 / 0.02 |
| 520 | 6.34 / 6.42 / 6.43 | 0.51 / 0.52 / 0.54 | 0.08 / 0.02 / 0.02 |
| 500 | 6.14 / 6.17 / 6.17 | 0.51 / 0.53 / 0.54 | 0.08 / 0.03 / 0.02 |
| 478 | 5.84 / 5.90 / 5.90 | 0.53 / 0.53 / 0.53 | 0.08 / 0.03 / 0.02 |
| 450 | 5.47 / 5.54 / 5.55 | 0.54 / 0.53 / 0.53 | 0.08 / 0.03 / 0.02 |
| 435 | 5.26 / 5.36 / 5.35 | 0.54 / 0.52 / 0.55 | 0.08 / 0.03 / 0.02 |
| 413 | 4.99 / 5.08 / 5.09 | 0.53 / 0.53 / 0.54 | 0.09 / 0.03 / 0.02 |
| 390 | 4.71 / 4.79 / 4.79 | 0.56 / 0.54 / 0.53 | 0.09 / 0.03 / 0.02 |
| 370 | 4.46 / 4.54 / 4.53 | 0.54 / 0.53 / 0.52 | 0.09 / 0.03 / 0.02 |
| 348 | 4.15 / 4.26 / 4.27 | 0.52 / 0.55 / 0.50 | 0.09 / 0.03 / 0.02 |
| 340 | 4.09 / 4.17 / 4.17 | 0.54 / 0.54 / 0.48 | 0.09 / 0.03 / 0.02 |
| 300 | 3.56 / 3.67 / 3.68 | 0.52 / 0.44 / 0.43 | 0.10 / 0.03 / 0.02 |
| 260 | 3.05 / 3.21 / 3.21 | 0.53 / 0.44 / 0.41 | 0.12 / 0.04 / 0.03 |
| 225 | 2.60 / 2.82 / 2.82 | 0.56 / 0.43 / 0.37 | 0.14 / 0.05 / 0.04 |
| 195 | 2.22 / 2.42 / 2.45 | 0.51 / 0.39 / 0.27 | 0.16 / 0.06 / 0.05 |
| 170 | 1.97 / 2.16 / 2.19 | 0.39 / 0.34 / 0.27 | 0.18 / 0.08 / 0.05 |
| 145 | 1.82 / 1.94 / 2.00 | 0.19 / 0.22 / 0.19 | 0.20 / 0.09 / 0.06 |
| 125 | 1.76 / 1.83 / 1.87 | 0.08 / 0.09 / 0.09 | 0.21 / 0.10 / 0.06 |
| 105 | 1.73 / 1.77 / 1.80 | 0.01 / 0.02 / 0.05 | 0.18 / 0.10 / 0.07 |
| 90 | 1.73 / 1.75 / 1.78 | 0.01 / 0.02 / 0.02 | 0.18 / 0.10 / 0.07 |
| 75 | 1.73 / 1.74 / 1.76 | 0.00 / 0.00 / 0.01 | 0.18 / 0.10 / 0.07 |
| 62 | 1.73 / 1.74 / 1.75 | 0.00 / 0.00 / 0.01 | 0.18 / 0.10 / 0.07 |
| 50 | 1.73 / 1.73 / 1.74 | 0.00 / 0.00 / 0.01 | 0.18 / 0.10 / 0.07 |
| 40 | 1.73 / 1.73 / 1.73 | 0.00 / 0.01 / 0.00 | 0.18 / 0.10 / 0.07 |
